# The filling of voids for F1-1: LiErAlPbBr9

Its self-consistent runs, the preliminary ones and those for corrections included. Energies and band edges depend on the cutoff and k-points, and different programs and functionals share no zero
| Program | Functional | Cutoff (eV) | Cell | Å³/atom | k-points | Energy (eV) | Pressure (GPa) | Largest force (eV/Å) |
| --- | --- | --- | --- | --- | --- | --- | --- | --- |
| VASP | r2scan+rvv10 (spin, 4f in the core) | 500 | Li2Pb2Er2Al2Br18 | 31.274 | 5 | −475.43198 |  | 0.0266 |
| VASP | r2scan+rvv10 (4f in the core) | 600 | Li2Pb2Er2Al2Br18 | 31.242 | 5 | −475.45285 | 0.007 | 0.0179 |
| VASP | r2scan+rvv10 (spin, 4f in the core) | 500 | Li2Pb2Er2Al2Br18H1 | 30.320 | 5 | −475.68006 |  | 0.5297 |
| VASP | r2scan+rvv10 (spin, 4f in the core) | 600 | Li2Pb2Er2Al2Br18H1 | 30.888 | 7 | −476.51178 | −0.001 | 0.0235 |
| VASP | r2scan+rvv10 (spin, 4f in the core) | 500 | Li2Pb2Er2Al2Br18H1 | 29.840 | 5 | −476.07427 |  | 0.7663 |
| VASP | r2scan+rvv10 (spin, 4f in the core) | 600 | Li2Pb2Er2Al2Br18H1 | 30.716 | 7 | −476.70927 | 0.006 | 0.0225 |
| VASP | r2scan+rvv10 (spin, 4f in the core) | 500 | Li2Pb2Er2Al2Br18H1 | 30.716 | 5 | −476.68458 |  | 0.0229 |
| VASP | r2scan+rvv10 (spin, 4f in the core) | 600 | Li2Pb2Er2Al2Br18H1 | 30.747 | 5 | −476.70879 | 0.003 | 0.0044 |
| VASP | r2scan+rvv10 (4f in the core) | 500 | Li2Pb2Er2Al2Br18H1 | 30.747 | 5 | −476.36691 |  | 0.1463 |
| VASP | r2scan+rvv10 (spin, 4f in the core) | 500 | Li2Pb2Er2Al2Br18H1 | 30.747 | 5 | −476.68628 |  | 0.0150 |
| VASP | r2scan+rvv10 (spin, 4f in the core) | 600 | Li2Pb2Er2Al2Br18H1 | 30.731 | 18 | −476.70966 | 0.003 | 0.0091 |
| VASP | r2scan+rvv10 (4f in the core) | 600 | Li2Pb2Er2Al2Br18H1 | 30.615 | 5 | −476.39323 | −0.001 | 0.0092 |
| VASP | r2scan+rvv10 (4f in the core) | 600 | Li2Pb2Er2Al2Br18H1 | 30.584 | 18 | −476.39618 | 0.002 | 0.0035 |
| VASP | r2scan+rvv10 (4f in the core) | 600 | Li2Pb2Er2Al2Br18H1 | 30.586 | 32 | −476.39582 | −0.003 | 0.0137 |
| VASP | r2scan+rvv10 (spin) | 500 | H2 | 11.780 | 30 | −6.81535 |  | 0.0908 |
| VASP | r2scan+rvv10 | 600 | H2 | 12.342 | 18 | −6.82594 | −0.005 | 0.0026 |
| VASP | r2scan+rvv10 | 600 | H2 | 92.853 | 18 | −6.81724 | 0.263 | 0.1970 |
| VASP | r2scan+rvv10 | 600 | H2 | 9.930 | 6 | −6.82723 | 0.062 | 0.0255 |
| VASP | r2scan+rvv10 | 600 | H2 | 74.035 | 22 | −6.81742 | 0.257 | 0.1554 |
| VASP | r2scan+rvv10 | 600 | H2 | 512.513 | 6 | −6.81637 | 0.038 | 0.2091 |
| VASP | r2scan+rvv10 (spin, 4f in the core) | 500 | Er2Br6 | 36.681 | 10 | −162.63798 |  | 0.2504 |
| VASP | r2scan+rvv10 (4f in the core) | 600 | Er2Br6 | 33.719 | 7 | −162.73035 | −0.065 | 0.0127 |
| VASP | r2scan+rvv10 (4f in the core) | 600 | Er2Br6 | 33.719 | 27 | −162.73119 | −0.050 | 0.0094 |
| VASP | r2scan+rvv10 (spin) | 500 | Pb4Br8 | 31.817 | 8 | −339.42451 |  | 0.0451 |
| VASP | r2scan+rvv10 | 600 | Pb4Br8 | 30.312 | 6 | −339.47095 | 0.033 | 0.0108 |
| VASP | r2scan+rvv10 | 600 | Pb4Br8 | 30.312 | 18 | −339.50761 | −0.004 | 0.0193 |
| VASP | r2scan+rvv10 (spin) | 500 | Li4Al4Br16 | 30.062 | 5 | −286.59195 |  | 0.0345 |
| VASP | r2scan+rvv10 | 600 | Li4Al4Br16 | 28.003 | 4 | −286.73910 | −0.002 | 0.0147 |
| VASP | r2scan+rvv10 | 600 | Li4Al4Br16 | 28.003 | 14 | −286.74333 | 0.012 | 0.0146 |
| VASP | r2scan+rvv10 (spin, 4f in the core) | 600 | Li2Pb2Er2Al2Br18H1 | 30.731 | 18 | −476.70965 | 0.017 | 0.0080 |
